# Phonons of S227 in DFT: KAsPo3

Calculated with VASP (r²SCAN+rVV10) and phonopy.

## The displacements

| Run | Atom | Displacement (Å) | Energy above the undisplaced cell (meV) | Restoring force over displacement (eV/Å²) | Electronic steps |
| --- | --- | --- | --- | --- | --- |
| 1 | K 1 | 0.0200 0.0000 0.0002 | 0.39 | 1.551 | 11 |
| 2 | K 1 | 0.0049 0.0194 −0.0001 | 0.41 | 1.657 | 13 |
| 3 | K 1 | 0.0013 −0.0003 0.0200 | 0.37 | 1.651 | 11 |
| 4 | K 2 | 0.0200 0.0000 0.0002 | 0.44 | 1.726 | 13 |
| 5 | K 2 | 0.0049 0.0194 −0.0001 | 0.32 | 1.570 | 12 |
| 6 | K 2 | 0.0013 −0.0003 0.0200 | 0.71 | 3.072 | 11 |
| 7 | K 3 | 0.0200 0.0000 0.0002 | 0.33 | 1.356 | 13 |
| 8 | K 3 | 0.0049 0.0194 −0.0001 | 0.30 | 1.577 | 11 |
| 9 | K 3 | 0.0013 −0.0003 0.0200 | 0.51 | 2.309 | 11 |
| 10 | K 4 | 0.0200 0.0000 0.0002 | 0.05 | 0.325 | 13 |
| 11 | K 4 | 0.0049 0.0194 −0.0001 | 0.08 | 0.577 | 11 |
| 12 | K 4 | 0.0013 −0.0003 0.0200 | 0.17 | 0.654 | 11 |
| 13 | As 5 | 0.0200 0.0000 0.0002 | 1.49 | 7.855 | 11 |
| 14 | As 5 | 0.0049 0.0194 −0.0001 | 1.59 | 7.961 | 12 |
| 15 | As 5 | 0.0013 −0.0003 0.0200 | 1.44 | 7.307 | 12 |
| 16 | As 6 | 0.0200 0.0000 0.0002 | 1.30 | 6.330 | 12 |
| 17 | As 6 | 0.0049 0.0194 −0.0001 | 1.27 | 6.567 | 12 |
| 18 | As 6 | 0.0013 −0.0003 0.0200 | 1.79 | 8.571 | 13 |
| 19 | As 7 | 0.0200 0.0000 0.0002 | 1.07 | 5.566 | 12 |
| 20 | As 7 | 0.0049 0.0194 −0.0001 | 1.54 | 7.610 | 12 |
| 21 | As 7 | 0.0013 −0.0003 0.0200 | 1.84 | 9.363 | 11 |
| 22 | As 8 | 0.0200 0.0000 0.0002 | 1.32 | 7.448 | 12 |
| 23 | As 8 | 0.0049 0.0194 −0.0001 | 1.54 | 7.773 | 11 |
| 24 | As 8 | 0.0013 −0.0003 0.0200 | 1.50 | 7.555 | 12 |
| 25 | Po 9 | 0.0200 0.0000 0.0002 | 0.75 | 3.380 | 10 |
| 26 | Po 9 | 0.0049 0.0194 −0.0001 | 0.76 | 3.574 | 11 |
| 27 | Po 9 | 0.0013 −0.0003 0.0200 | 0.57 | 2.191 | 11 |
| 28 | Po 10 | 0.0200 0.0000 0.0002 | 0.73 | 2.871 | 11 |
| 29 | Po 10 | 0.0049 0.0194 −0.0001 | 0.89 | 4.148 | 12 |
| 30 | Po 10 | 0.0013 −0.0003 0.0200 | 0.95 | 5.027 | 11 |
| 31 | Po 11 | 0.0200 0.0000 0.0002 | 1.10 | 5.634 | 12 |
| 32 | Po 11 | 0.0049 0.0194 −0.0001 | 0.93 | 5.175 | 12 |
| 33 | Po 11 | 0.0013 −0.0003 0.0200 | 0.56 | 2.370 | 11 |
| 34 | Po 12 | 0.0200 0.0000 0.0002 | 0.49 | 3.030 | 12 |
| 35 | Po 12 | 0.0049 0.0194 −0.0001 | 0.54 | 2.709 | 11 |
| 36 | Po 12 | 0.0013 −0.0003 0.0200 | 0.53 | 3.381 | 12 |
| 37 | Po 13 | 0.0200 0.0000 0.0002 | 0.89 | 4.341 | 11 |
| 38 | Po 13 | 0.0049 0.0194 −0.0001 | 1.17 | 5.937 | 12 |
| 39 | Po 13 | 0.0013 −0.0003 0.0200 | 0.70 | 3.501 | 11 |
| 40 | Po 14 | 0.0200 0.0000 0.0002 | 0.49 | 2.606 | 12 |
| 41 | Po 14 | 0.0049 0.0194 −0.0001 | 0.74 | 4.272 | 11 |
| 42 | Po 14 | 0.0013 −0.0003 0.0200 | 0.70 | 3.777 | 11 |
| 43 | Po 15 | 0.0200 0.0000 0.0002 | 0.37 | 1.641 | 12 |
| 44 | Po 15 | 0.0049 0.0194 −0.0001 | 0.80 | 3.891 | 13 |
| 45 | Po 15 | 0.0013 −0.0003 0.0200 | 0.50 | 2.720 | 11 |
| 46 | Po 16 | 0.0200 0.0000 0.0002 | 0.85 | 4.836 | 11 |
| 47 | Po 16 | 0.0049 0.0194 −0.0001 | 1.14 | 5.285 | 11 |
| 48 | Po 16 | 0.0013 −0.0003 0.0200 | 0.74 | 3.717 | 13 |
| 49 | Po 17 | 0.0200 0.0000 0.0002 | 0.93 | 4.418 | 11 |
| 50 | Po 17 | 0.0049 0.0194 −0.0001 | 1.00 | 5.027 | 11 |
| 51 | Po 17 | 0.0013 −0.0003 0.0200 | 0.41 | 2.556 | 11 |
| 52 | Po 18 | 0.0200 0.0000 0.0002 | 0.70 | 3.980 | 11 |
| 53 | Po 18 | 0.0049 0.0194 −0.0001 | 0.65 | 3.822 | 11 |
| 54 | Po 18 | 0.0013 −0.0003 0.0200 | 0.60 | 3.638 | 12 |
| 55 | Po 19 | 0.0200 0.0000 0.0002 | 0.72 | 3.971 | 11 |
| 56 | Po 19 | 0.0049 0.0194 −0.0001 | 0.96 | 4.181 | 11 |
| 57 | Po 19 | 0.0013 −0.0003 0.0200 | 0.75 | 4.082 | 12 |
| 58 | Po 20 | 0.0200 0.0000 0.0002 | 1.00 | 4.970 | 10 |
| 59 | Po 20 | 0.0049 0.0194 −0.0001 | 0.96 | 5.014 | 13 |
| 60 | Po 20 | 0.0013 −0.0003 0.0200 | 0.72 | 3.279 | 11 |
| 61 | K 1 | −0.0200 −0.0000 −0.0002 | 0.24 | 1.556 | 12 |
| 62 | K 1 | −0.0049 −0.0194 0.0001 | 0.24 | 1.633 | 11 |
| 63 | K 1 | −0.0013 0.0003 −0.0200 | 0.29 | 1.620 | 11 |
| 64 | K 2 | −0.0200 −0.0000 −0.0002 | 0.24 | 1.695 | 11 |
| 65 | K 2 | −0.0049 −0.0194 0.0001 | 0.32 | 1.610 | 13 |
| 66 | K 2 | −0.0013 0.0003 −0.0200 | 0.53 | 3.123 | 12 |
| 67 | K 3 | −0.0200 −0.0000 −0.0002 | 0.21 | 1.352 | 11 |
| 68 | K 3 | −0.0049 −0.0194 0.0001 | 0.33 | 1.592 | 11 |
| 69 | K 3 | −0.0013 0.0003 −0.0200 | 0.41 | 2.236 | 11 |
| 70 | K 4 | −0.0200 −0.0000 −0.0002 | 0.09 | 0.372 | 11 |
| 71 | K 4 | −0.0049 −0.0194 0.0001 | 0.15 | 0.590 | 11 |
| 72 | K 4 | −0.0013 0.0003 −0.0200 | 0.09 | 0.651 | 12 |
| 73 | As 5 | −0.0200 −0.0000 −0.0002 | 1.66 | 7.985 | 11 |
| 74 | As 5 | −0.0049 −0.0194 0.0001 | 1.59 | 7.966 | 11 |
| 75 | As 5 | −0.0013 0.0003 −0.0200 | 1.50 | 7.313 | 12 |
| 76 | As 6 | −0.0200 −0.0000 −0.0002 | 1.26 | 6.552 | 12 |
| 77 | As 6 | −0.0049 −0.0194 0.0001 | 1.41 | 6.817 | 12 |
| 78 | As 6 | −0.0013 0.0003 −0.0200 | 1.52 | 7.985 | 12 |
| 79 | As 7 | −0.0200 −0.0000 −0.0002 | 1.09 | 5.407 | 12 |
| 80 | As 7 | −0.0049 −0.0194 0.0001 | 1.52 | 7.722 | 11 |
| 81 | As 7 | −0.0013 0.0003 −0.0200 | 1.79 | 8.731 | 11 |
| 82 | As 8 | −0.0200 −0.0000 −0.0002 | 1.62 | 7.274 | 11 |
| 83 | As 8 | −0.0049 −0.0194 0.0001 | 1.57 | 7.794 | 11 |
| 84 | As 8 | −0.0013 0.0003 −0.0200 | 1.56 | 7.650 | 11 |
| 85 | Po 9 | −0.0200 −0.0000 −0.0002 | 0.63 | 3.502 | 11 |
| 86 | Po 9 | −0.0049 −0.0194 0.0001 | 0.67 | 3.583 | 12 |
| 87 | Po 9 | −0.0013 0.0003 −0.0200 | 0.32 | 2.293 | 11 |
| 88 | Po 10 | −0.0200 −0.0000 −0.0002 | 0.40 | 2.746 | 11 |
| 89 | Po 10 | −0.0049 −0.0194 0.0001 | 0.71 | 3.958 | 11 |
| 90 | Po 10 | −0.0013 0.0003 −0.0200 | 1.13 | 5.438 | 12 |
| 91 | Po 11 | −0.0200 −0.0000 −0.0002 | 1.05 | 5.225 | 11 |
| 92 | Po 11 | −0.0049 −0.0194 0.0001 | 1.08 | 4.920 | 11 |
| 93 | Po 11 | −0.0013 0.0003 −0.0200 | 0.38 | 2.316 | 11 |
| 94 | Po 12 | −0.0200 −0.0000 −0.0002 | 0.72 | 3.019 | 11 |
| 95 | Po 12 | −0.0049 −0.0194 0.0001 | 0.56 | 2.737 | 11 |
| 96 | Po 12 | −0.0013 0.0003 −0.0200 | 0.77 | 3.150 | 12 |
| 97 | Po 13 | −0.0200 −0.0000 −0.0002 | 0.80 | 4.094 | 11 |
| 98 | Po 13 | −0.0049 −0.0194 0.0001 | 1.16 | 5.621 | 11 |
| 99 | Po 13 | −0.0013 0.0003 −0.0200 | 0.69 | 3.375 | 13 |
| 100 | Po 14 | −0.0200 −0.0000 −0.0002 | 0.55 | 2.545 | 12 |
| 101 | Po 14 | −0.0049 −0.0194 0.0001 | 0.97 | 4.187 | 12 |
| 102 | Po 14 | −0.0013 0.0003 −0.0200 | 0.81 | 3.641 | 11 |
| 103 | Po 15 | −0.0200 −0.0000 −0.0002 | 0.31 | 1.706 | 11 |
| 104 | Po 15 | −0.0049 −0.0194 0.0001 | 0.81 | 4.251 | 13 |
| 105 | Po 15 | −0.0013 0.0003 −0.0200 | 0.62 | 2.847 | 12 |
| 106 | Po 16 | −0.0200 −0.0000 −0.0002 | 1.07 | 4.756 | 13 |
| 107 | Po 16 | −0.0049 −0.0194 0.0001 | 0.91 | 4.983 | 11 |
| 108 | Po 16 | −0.0013 0.0003 −0.0200 | 0.77 | 3.786 | 10 |
| 109 | Po 17 | −0.0200 −0.0000 −0.0002 | 0.86 | 4.595 | 12 |
| 110 | Po 17 | −0.0049 −0.0194 0.0001 | 1.01 | 4.951 | 13 |
| 111 | Po 17 | −0.0013 0.0003 −0.0200 | 0.66 | 2.717 | 11 |
| 112 | Po 18 | −0.0200 −0.0000 −0.0002 | 0.86 | 3.883 | 13 |
| 113 | Po 18 | −0.0049 −0.0194 0.0001 | 0.86 | 3.726 | 12 |
| 114 | Po 18 | −0.0013 0.0003 −0.0200 | 0.85 | 3.643 | 12 |
| 115 | Po 19 | −0.0200 −0.0000 −0.0002 | 0.85 | 3.988 | 11 |
| 116 | Po 19 | −0.0049 −0.0194 0.0001 | 0.72 | 4.262 | 10 |
| 117 | Po 19 | −0.0013 0.0003 −0.0200 | 0.92 | 4.301 | 11 |
| 118 | Po 20 | −0.0200 −0.0000 −0.0002 | 0.97 | 4.834 | 13 |
| 119 | Po 20 | −0.0049 −0.0194 0.0001 | 1.03 | 4.946 | 11 |
| 120 | Po 20 | −0.0013 0.0003 −0.0200 | 0.61 | 3.370 | 12 |

## The run that the report quotes

```
DAV:   5    -0.801204466991E+03    0.19047E-03   -0.97407E-03  4592   0.747E-01    0.198E-01
DAV:   6    -0.801204616439E+03   -0.14945E-03   -0.22047E-03  4664   0.340E-01    0.174E-01
DAV:   7    -0.801204617242E+03   -0.80313E-06   -0.69886E-04  4360   0.205E-01    0.420E-02
DAV:   8    -0.801204632723E+03   -0.15482E-04   -0.21427E-04  4232   0.135E-01    0.998E-03
DAV:   9    -0.801204637071E+03   -0.43476E-05   -0.30905E-05  4168   0.878E-02    0.644E-03
DAV:  10    -0.801204640661E+03   -0.35896E-05   -0.22276E-05  2864   0.207E-02    0.332E-03
DAV:  11    -0.801204640642E+03    0.18568E-07   -0.27147E-06  1968   0.214E-02
   1 F= -.80120464E+03 E0= -.80120464E+03  d E =-.162250E-56
```

```
  FREE ENERGIE OF THE ION-ELECTRON SYSTEM (eV)
  ---------------------------------------------------
  free  energy   TOTEN  =      -801.20464064 eV

  energy  without entropy=     -801.20464064  energy(sigma->0) =     -801.20464064
 POSITION                                       TOTAL-FORCE (eV/Angst)
 -----------------------------------------------------------------------------------
      1.86346      3.68803      9.75629        -0.003111     -0.004685     -0.001912
      5.90538      0.25319      5.88707        -0.006552     -0.010677      0.000274
      4.23595      0.54753     10.94474        -0.004581      0.001945     -0.000914
      4.17710      5.02178      5.52434         0.000698      0.000663     -0.002649
      8.50300      6.07483      3.38821         0.004678     -0.001016      0.000657
     10.08101      7.22120      1.89183         0.001496      0.003167      0.001388
      7.77713      5.94819      7.78015         0.023619      0.013968     -0.187736
      6.56545      4.87230      9.59002        -0.037085     -0.052154      0.100479
      1.73633      2.55786      2.72405        -0.005080      0.000230     -0.002108
      0.59835     -0.05880      4.10022        -0.009643     -0.004307      0.001690
      6.08341      7.38328      3.11516        -0.000157      0.003657     -0.003714
      2.53835      0.16490      7.37140         0.007828     -0.000245      0.008337
      5.27836      2.79803      8.39140        -0.003622      0.000749     -0.007614
      8.99436      3.89657      6.45892        -0.013889      0.024530      0.030778
      5.13527      1.84212      2.95700        -0.000617     -0.001174      0.001645
      7.61969      3.95257      1.93367         0.004951     -0.005116     -0.000457
      3.31103      5.08862      1.55470        -0.004465      0.002642      0.006817
      8.14933      1.39178      8.24037         0.009882      0.013620     -0.007859
      9.24374      7.13138      9.78084         0.037998      0.009739      0.065202
      4.26745      6.42738      9.50392        -0.002350      0.004466     -0.002304
 -----------------------------------------------------------------------------------
    total drift:                                0.002793      0.002964      0.005135
```

## Frequencies at the wave vectors that the supercell holds, in THz

Further known sources of error: the phonons' missing dipole–dipole term.
